# A search for the voltage window for F1-1: K5Mn5Se3Br9

Its self-consistent runs, the preliminary ones and those for corrections included. Energies and band edges depend on the cutoff and k-points, and different programs and functionals share no zero
| Program | Functional | Cutoff (eV) | Cell | Å³/atom | k-points | Energy (eV) | Pressure (GPa) | Largest force (eV/Å) |
| --- | --- | --- | --- | --- | --- | --- | --- | --- |
| VASP | r2scan+rvv10 (spin) | 500 | Mn2Se2 | 20.629 | 10 | −63.75210 |  | 0.0000 |
| VASP | r2scan+rvv10 (spin) | 600 | Mn2Se2 | 20.447 | 10 | −63.77496 | 0.106 | 0.0000 |
| VASP | r2scan+rvv10 (spin) | 600 | Mn2Se2 | 20.380 | 21 | −63.79123 | 0.049 | 0.0000 |
| VASP | r2scan+rvv10 (spin) | 500 | Mn2Se2 | 20.380 | 30 | −64.11604 |  | 0.0000 |
| VASP | r2scan+rvv10 (spin) | 500 | Mn2Se2 | 20.380 | 30 | −63.77420 |  | 0.0000 |
| VASP | r2scan+rvv10 (spin) | 500 | Mn4Se4 | 20.380 | 55 | −127.95831 |  | 0.1312 |
| VASP | r2scan+rvv10 (spin) | 500 | Mn2Se2 | 20.380 | 50 | −63.77417 |  | 0.0000 |
| VASP | r2scan+rvv10 (spin) | 500 | Mn4Se4 | 20.380 | 39 | −127.89811 |  | 0.0191 |
| VASP | r2scan+rvv10 (spin) | 500 | Mn4Se4 | 20.380 | 39 | −128.01638 |  | 0.0714 |
| VASP | r2scan+rvv10 (spin) | 600 | Mn2Se2 | 19.524 | 8 | −64.12180 | 0.080 | 0.0000 |
| VASP | r2scan+rvv10 (spin) | 600 | Mn2Se2 | 19.524 | 30 | −64.17398 | −0.031 | 0.0000 |
| VASP | r2scan+rvv10 (spin) | 500 | K4Mn4Br12 | 28.958 | 5 | −284.58153 |  | 0.0413 |
| VASP | r2scan+rvv10 (spin) | 600 | K4Mn4Br12 | 27.888 | 4 | −284.69093 | 0.003 | 0.0023 |
| VASP | r2scan+rvv10 (spin) | 500 | K4Mn4Br12 | 27.888 | 5 | −284.64374 |  | 0.0125 |
| VASP | r2scan+rvv10 (spin) | 500 | K4Mn4Br12 | 27.888 | 5 | −284.64651 |  | 0.0053 |
| VASP | r2scan+rvv10 (spin) | 500 | K4Mn4Br12 | 27.888 | 5 | −284.65031 |  | 0.0062 |
| VASP | r2scan+rvv10 (spin) | 600 | K4Mn4Br12 | 27.888 | 16 | −284.70297 | 0.014 | 0.0050 |
| VASP | r2scan+rvv10 (spin) | 500 | K8Mn2Br12 | 32.987 | 4 | −293.40347 |  | 0.0446 |
| VASP | r2scan+rvv10 (spin) | 600 | K8Mn2Br12 | 31.627 | 2 | −293.50668 | −0.000 | 0.0014 |
| VASP | r2scan+rvv10 (spin) | 500 | K8Mn2Br12 | 31.627 | 4 | −293.47887 |  | 0.0069 |
| VASP | r2scan+rvv10 (spin) | 500 | K8Mn2Br12 | 31.627 | 4 | −293.47726 |  | 0.0062 |
| VASP | r2scan+rvv10 (spin) | 600 | K8Mn2Br12 | 31.627 | 8 | −293.51978 | 0.015 | 0.0048 |
| VASP | r2scan+rvv10 (spin) | 500 | K1Br1 | 36.099 | 8 | −25.18646 |  | 0.0000 |
| VASP | r2scan+rvv10 | 600 | K1Br1 | 34.927 | 8 | −25.19224 | 0.014 | 0.0000 |
| VASP | r2scan+rvv10 | 600 | K1Br1 | 34.927 | 20 | −25.19265 | 0.019 | 0.0000 |
| VASP | r2scan+rvv10 (spin) | 500 | Mn2Se4 | 21.176 | 18 | −92.38844 |  | 1.1899 |
| VASP | r2scan+rvv10 (spin) | 600 | Mn2Se4 | 21.140 | 21 | −92.85606 | 0.114 | 0.0101 |
| VASP | r2scan+rvv10 (spin) | 600 | Mn2Se4 | 21.165 | 21 | −92.85613 | −0.004 | 0.0015 |
| VASP | r2scan+rvv10 (spin) | 500 | Mn2Se4 | 21.165 | 60 | −92.71224 |  | 0.0628 |
| VASP | r2scan+rvv10 (spin) | 500 | Mn2Se4 | 21.165 | 60 | −92.85584 |  | 0.0347 |
| VASP | r2scan+rvv10 (spin) | 500 | Mn4Se8 | 21.165 | 36 | −185.47323 |  | 0.0404 |
| VASP | r2scan+rvv10 (spin) | 500 | Mn2Se4 | 21.165 | 64 | −92.85216 |  | 0.0443 |
| VASP | r2scan+rvv10 (spin) | 500 | Mn4Se8 | 21.165 | 36 | −185.62757 |  | 0.0672 |
| VASP | r2scan+rvv10 (spin) | 600 | Mn4Se8 | 21.288 | 12 | −185.67301 | −0.024 | 0.0172 |
| VASP | r2scan+rvv10 (spin) | 600 | Mn2Se4 | 21.165 | 105 | −92.87599 | 0.116 | 0.0340 |
| VASP | r2scan+rvv10 (spin) | 600 | Mn4Se8 | 21.288 | 55 | −185.67683 | 0.048 | 0.0179 |
| VASP | r2scan+rvv10 (spin) | 500 | Mn2Se4 | 21.176 | 59 | −92.35995 |  | 1.1953 |
| VASP | r2scan+rvv10 (spin) | 500 | Mn2Se4 | 21.176 | 59 | −92.50560 |  | 0.4080 |
| VASP | r2scan+rvv10 (spin) | 500 | Mn4Se8 | 21.176 | 32 | −184.69077 |  | 1.1965 |
| VASP | r2scan+rvv10 (spin) | 500 | Mn1Br2 | 28.378 | 12 | −45.83492 |  | 0.0122 |
| VASP | r2scan+rvv10 (spin) | 600 | Mn1Br2 | 26.767 | 9 | −45.85388 | −0.001 | 0.0057 |
| VASP | r2scan+rvv10 (spin) | 500 | Mn2Br4 | 26.767 | 13 | −91.71196 |  | 0.0126 |
| VASP | r2scan+rvv10 (spin) | 500 | Mn1Br2 | 26.767 | 14 | −45.85343 |  | 0.0057 |
| VASP | r2scan+rvv10 (spin) | 500 | Mn1Br2 | 26.767 | 12 | −45.85160 |  | 0.0055 |
| VASP | r2scan+rvv10 (spin) | 500 | Mn2Br4 | 26.767 | 7 | −91.71030 |  | 0.0061 |
| VASP | r2scan+rvv10 (spin) | 500 | Mn2Br4 | 26.767 | 16 | −91.71042 |  | 0.0134 |
| VASP | r2scan+rvv10 (spin) | 600 | Mn1Br2 | 26.767 | 38 | −45.86504 | −0.037 | 0.0063 |
